# Searches of neighbouring compositions: NaFeCuO2

DFT here is VASP in r²SCAN+rVV10. “The potential” is a learned interatomic potential.

NaFe2CuO4, as DFT relaxed it:
P-3m1; a 3.011, b 3.011, c 22.096, α 90.0, β 90.0, γ 120.0
Na 2d 0.333 0.667 0.380
Fe 1a 0.000 0.000 0.000
Fe 2d 0.667 0.333 0.259
Fe 1b 0.000 0.000 0.500
Cu 2d 0.667 0.333 0.870
O 2d 0.667 0.333 0.953
O 2d 0.333 0.667 0.212
O 2d 0.667 0.333 0.451
O 2c 0.000 0.000 0.691
Na has 6 O at 2.34 Å; Fe has 6 O at 2.03–2.05 Å; Cu has 2 O at 1.82 Å.

The relaxation of NaFe2CuO4 on the coarser k-mesh, printed by the script:
step   energy/eV  volume/Å³  force/(eV/Å)  pressure/GPa  cycles
   1  -159.01218    173.166        0.5183         0.825      38
   2  -159.00262     176.65        0.2469        -2.636      15
   3  -159.04081    173.443        0.0514        -0.301      16
   4  -159.04117    173.201        0.0746         0.021      18
   5  -159.04238    173.363        0.0063         0.037      18
   6  -159.04226    173.647        0.0175        -0.365      19
   7   -159.0416    173.487        0.0015        -0.066      21

VASP's OSZICAR for NaFe2CuO4, on the final 9×9×1 k-mesh:
       N       E                     dE             d eps       ncg     rms          rms(c)
DAV:   1     0.421409798209E+04    0.42141E+04   -0.63654E+04  6208   0.367E+03
DAV:   2     0.985330963261E+03   -0.32288E+04   -0.29939E+04  6116   0.125E+03
DAV:   3     0.255081870397E+01   -0.98278E+03   -0.91607E+03  8856   0.888E+02
DAV:   4    -0.193145723727E+03   -0.19570E+03   -0.17744E+03  9424   0.450E+02
DAV:   5    -0.233351047908E+03   -0.40205E+02   -0.38327E+02  9600   0.260E+02
DAV:   6    -0.243030528489E+03   -0.96795E+01   -0.94461E+01  9600   0.124E+02    0.491E+01
DAV:   7    -0.166582296059E+03    0.76448E+02   -0.17603E+02  9304   0.235E+02    0.438E+01
DAV:   8    -0.169575507874E+03   -0.29932E+01   -0.11666E+02  9224   0.182E+02    0.567E+01
DAV:   9    -0.157923769504E+03    0.11652E+02   -0.59847E+01  9256   0.795E+01    0.285E+01
DAV:  10    -0.157558386067E+03    0.36538E+00   -0.32791E+01  9296   0.811E+01    0.228E+01
DAV:  11    -0.157364349977E+03    0.19404E+00   -0.56166E+00  9072   0.455E+01    0.221E+01
DAV:  12    -0.157370127089E+03   -0.57771E-02   -0.51268E-01  9256   0.111E+01    0.213E+01
DAV:  13    -0.157678293325E+03   -0.30817E+00   -0.28741E-01  9544   0.152E+01    0.182E+01
DAV:  14    -0.158844308714E+03   -0.11660E+01   -0.77899E+00  9312   0.562E+01    0.157E+01
DAV:  15    -0.158908824836E+03   -0.64516E-01   -0.36706E+00  8416   0.454E+01    0.788E+00
DAV:  16    -0.159042320731E+03   -0.13350E+00   -0.55333E-01  9384   0.114E+01    0.591E+00
DAV:  17    -0.159157387112E+03   -0.11507E+00   -0.30839E-01  9464   0.129E+01    0.314E+00
DAV:  18    -0.159113773383E+03    0.43614E-01   -0.13559E-01  9248   0.836E+00    0.278E+00
DAV:  19    -0.159060868856E+03    0.52905E-01   -0.63891E-02  9272   0.102E+01    0.131E+00
DAV:  20    -0.159051000027E+03    0.98688E-02   -0.65015E-02  9580   0.513E+00    0.803E-01
DAV:  21    -0.159048143785E+03    0.28562E-02   -0.16384E-02  9592   0.313E+00    0.632E-01
DAV:  22    -0.159045137497E+03    0.30063E-02   -0.78679E-03  9388   0.280E+00    0.481E-01
DAV:  23    -0.159045416516E+03   -0.27902E-03   -0.86014E-03  8856   0.144E+00    0.311E-01
DAV:  24    -0.159045116998E+03    0.29952E-03   -0.23174E-03  8784   0.812E-01    0.219E-01
DAV:  25    -0.159044921416E+03    0.19558E-03   -0.89831E-04  9384   0.845E-01    0.127E-01
DAV:  26    -0.159044946032E+03   -0.24616E-04   -0.36300E-04  9184   0.254E-01    0.896E-02
DAV:  27    -0.159044898915E+03    0.47117E-04   -0.63218E-05  7712   0.190E-01    0.758E-02
DAV:  28    -0.159044802211E+03    0.96704E-04   -0.19712E-05  5696   0.241E-01    0.457E-02
DAV:  29    -0.159044769463E+03    0.32747E-04   -0.40168E-05  6360   0.134E-01    0.366E-02
DAV:  30    -0.159044718782E+03    0.50682E-04   -0.10870E-05  4216   0.112E-01    0.334E-02
DAV:  31    -0.159044695044E+03    0.23737E-04   -0.57437E-06  3840   0.779E-02    0.309E-02
DAV:  32    -0.159044626655E+03    0.68389E-04   -0.17159E-05  4384   0.150E-01    0.259E-02
DAV:  33    -0.159044574601E+03    0.52054E-04   -0.20362E-05  4680   0.173E-01    0.203E-02
DAV:  34    -0.159044549904E+03    0.24697E-04   -0.53535E-05  6256   0.120E-01    0.172E-02
DAV:  35    -0.159044550399E+03   -0.49497E-06   -0.28084E-05  5968   0.480E-02
   1 F= -.15904455E+03 E0= -.15904455E+03  d E =-.162720E-13  mag=    19.9986

NaFeCuO3, as DFT relaxed it:
P-1; a 2.946, b 5.302, c 8.236, α 78.3, β 80.2, γ 76.5
Na 2i 0.833 0.995 0.836
Fe 2i 0.149 0.504 0.668
Cu 1f 0.500 0.000 0.500
Cu 1e 0.500 0.500 0.000
O 2i 0.523 0.755 0.704
O 2i 0.872 0.682 0.097
O 2i 0.223 0.715 0.414
Na has 6 O at 2.25–2.44 Å; Fe has 6 O at 1.99–2.16 Å; Cu has 4 O at 1.91–2.16 Å.

The relaxation of NaFeCuO3 on the coarser k-mesh, printed by the script:
step   energy/eV  volume/Å³  force/(eV/Å)  pressure/GPa  cycles
   1   -109.9525     121.54        0.1932        -0.169      26
   2  -109.96454    121.446        0.0653         0.047      13
   3  -109.96508    121.462        0.0105        -0.016      16

VASP's OSZICAR for NaFeCuO3, on the final 8×5×3 k-mesh:
       N       E                     dE             d eps       ncg     rms          rms(c)
DAV:   1     0.242015175389E+04    0.24202E+04   -0.51647E+04 22800   0.342E+03
DAV:   2     0.397644042418E+03   -0.20225E+04   -0.19036E+04 23722   0.116E+03
DAV:   3    -0.952389380334E+02   -0.49288E+03   -0.46064E+03 33464   0.711E+02
DAV:   4    -0.163728670985E+03   -0.68490E+02   -0.66268E+02 34144   0.247E+02
DAV:   5    -0.169543406621E+03   -0.58147E+01   -0.56969E+01 34008   0.698E+01
DAV:   6    -0.170138007751E+03   -0.59460E+00   -0.58654E+00 33840   0.248E+01    0.442E+01
DAV:   7    -0.114048306357E+03    0.56090E+02   -0.80446E+01 30616   0.237E+02    0.467E+01
DAV:   8    -0.114099407993E+03   -0.51102E-01   -0.84979E+01 31616   0.202E+02    0.398E+01
DAV:   9    -0.111746970872E+03    0.23524E+01   -0.10064E+01 33992   0.502E+01    0.336E+01
DAV:  10    -0.109204325007E+03    0.25426E+01   -0.34331E+00 29424   0.573E+01    0.154E+01
DAV:  11    -0.109500944802E+03   -0.29662E+00   -0.19363E+00 33472   0.253E+01    0.119E+01
DAV:  12    -0.109877156682E+03   -0.37621E+00   -0.13662E+00 34040   0.362E+01    0.677E+00
DAV:  13    -0.109840818151E+03    0.36339E-01   -0.12674E+00 33440   0.206E+01    0.690E+00
DAV:  14    -0.109924531158E+03   -0.83713E-01   -0.21479E-01 30240   0.997E+00    0.462E+00
DAV:  15    -0.109963812391E+03   -0.39281E-01   -0.14537E-01 34032   0.117E+01    0.219E+00
DAV:  16    -0.109967088860E+03   -0.32765E-02   -0.86666E-02 32312   0.746E+00    0.948E-01
DAV:  17    -0.109966764977E+03    0.32388E-03   -0.10947E-02 32240   0.272E+00    0.795E-01
DAV:  18    -0.109967465459E+03   -0.70048E-03   -0.35227E-03 32936   0.199E+00    0.309E-01
DAV:  19    -0.109967277989E+03    0.18747E-03   -0.29523E-03 34136   0.918E-01    0.251E-01
DAV:  20    -0.109967288693E+03   -0.10704E-04   -0.46102E-04 29816   0.624E-01    0.146E-01
DAV:  21    -0.109967227853E+03    0.60840E-04   -0.14389E-04 30160   0.257E-01    0.801E-02
DAV:  22    -0.109967208923E+03    0.18930E-04   -0.69447E-05 25152   0.172E-01    0.550E-02
DAV:  23    -0.109967203910E+03    0.50127E-05   -0.20966E-05 21808   0.164E-01    0.288E-02
DAV:  24    -0.109967201152E+03    0.27579E-05   -0.11902E-05 16736   0.711E-02
   1 F= -.10996720E+03 E0= -.10996720E+03  d E =-.754690E-57  mag=     8.0005

Na2FeCuO3, as DFT relaxed it:
Fmm2; a 11.747, b 14.999, c 4.738, α 90.0, β 90.0, γ 90.0
Na 16e 0.834 0.630 0.999
Fe 8c 0.000 0.680 0.461
Cu 8d 0.870 0.000 0.008
O 8c 0.000 0.698 0.059
O 16e 0.860 0.620 0.511
Na has 4 O at 2.22–2.45 Å; Fe has 4 O at 1.88–1.92 Å; Cu has 2 O at 1.80 Å.

The relaxation of Na2FeCuO3 on the coarser k-mesh, printed by the script:
step   energy/eV  volume/Å³  force/(eV/Å)  pressure/GPa  cycles
   1  -119.16754    215.078        0.4489        -0.457      21
   2  -119.18905    210.772        0.4537         0.193      13
   3  -119.22856    207.448        0.1316         0.355      15
   4  -119.23152    208.596        0.0507        -0.004      14
   5  -119.23256    208.686        0.0126        -0.024      15

VASP's OSZICAR for Na2FeCuO3, on the final 6×4×3 k-mesh:
       N       E                     dE             d eps       ncg     rms          rms(c)
DAV:   1     0.266885904782E+04    0.26689E+04   -0.57893E+04 11814   0.284E+03
DAV:   2     0.468241359682E+03   -0.22006E+04   -0.20975E+04 12584   0.104E+03
DAV:   3    -0.770825553169E+02   -0.54532E+03   -0.51070E+03 18662   0.640E+02
DAV:   4    -0.171659461463E+03   -0.94577E+02   -0.90992E+02 19320   0.254E+02
DAV:   5    -0.180730167692E+03   -0.90707E+01   -0.87992E+01 19336   0.785E+01
DAV:   6    -0.181652037244E+03   -0.92187E+00   -0.90397E+00 19216   0.277E+01    0.464E+01
DAV:   7    -0.119678375865E+03    0.61974E+02   -0.10800E+02 17624   0.221E+02    0.236E+01
DAV:   8    -0.119524381344E+03    0.15399E+00   -0.17151E+01 18736   0.428E+01    0.188E+01
DAV:   9    -0.119215472801E+03    0.30891E+00   -0.26769E+00 18600   0.269E+01    0.145E+01
DAV:  10    -0.119251765234E+03   -0.36292E-01   -0.28556E+00 16960   0.214E+01    0.605E+00
DAV:  11    -0.119230023929E+03    0.21741E-01   -0.37117E-01 16976   0.881E+00    0.341E+00
DAV:  12    -0.119228192763E+03    0.18312E-02   -0.14315E-01 18952   0.446E+00    0.149E+00
DAV:  13    -0.119232084272E+03   -0.38915E-02   -0.15319E-02 18640   0.150E+00    0.945E-01
DAV:  14    -0.119233488754E+03   -0.14045E-02   -0.43449E-03 17472   0.178E+00    0.659E-01
DAV:  15    -0.119233352246E+03    0.13651E-03   -0.67032E-03 16448   0.916E-01    0.159E-01
DAV:  16    -0.119233598350E+03   -0.24610E-03   -0.11958E-03 18824   0.492E-01    0.104E-01
DAV:  17    -0.119233614827E+03   -0.16478E-04   -0.16135E-04 15760   0.186E-01    0.368E-02
DAV:  18    -0.119233634734E+03   -0.19906E-04   -0.45792E-05 14608   0.103E-01    0.195E-02
DAV:  19    -0.119233655701E+03   -0.20967E-04   -0.19565E-05 11400   0.826E-02    0.831E-03
DAV:  20    -0.119233662773E+03   -0.70718E-05   -0.56724E-06  8152   0.520E-02    0.681E-03
DAV:  21    -0.119233664322E+03   -0.15489E-05   -0.33733E-06  7424   0.531E-02
   1 F= -.11923366E+03 E0= -.11923366E+03  d E =-.119960E-17  mag=    10.0000

NaFeCu2O3, as DFT relaxed it:
P21/c; a 6.737, b 5.401, c 11.760, α 90.0, β 122.0, γ 90.0
Na 4e 0.149 0.783 0.806
Fe 4e 0.498 0.308 0.829
Cu 4e 0.661 0.752 0.495
Cu 2c 0.000 0.000 0.500
Cu 2a 0.000 0.500 0.500
O 4e 0.196 0.748 0.515
O 4e 0.238 0.202 0.829
O 4e 0.514 0.333 0.185
Na has 4 O at 2.26–2.32 Å; Fe has 4 O at 1.84–1.94 Å; Cu has 2 O at 1.82–1.86 Å.

The relaxation of NaFeCu2O3 on the coarser k-mesh, printed by the script:
step   energy/eV  volume/Å³  force/(eV/Å)  pressure/GPa  cycles
   1  -260.04859    370.646        0.4682        -1.194      23
   2  -260.08963    363.272        0.4677         0.192      17
   3  -260.15708    362.296        0.0807         0.028      14
   4  -260.16044    362.804        0.0289         0.026      16

VASP's OSZICAR for NaFeCu2O3, on the final 4×4×3 k-mesh:
       N       E                     dE             d eps       ncg     rms          rms(c)
DAV:   1     0.627624184936E+04    0.62762E+04   -0.11416E+05 16936   0.318E+03
DAV:   2     0.135722407499E+04   -0.49190E+04   -0.46205E+04 17928   0.113E+03
DAV:   3    -0.379455569540E+02   -0.13952E+04   -0.13071E+04 25592   0.765E+02
DAV:   4    -0.312899428937E+03   -0.27495E+03   -0.25548E+03 26424   0.376E+02
DAV:   5    -0.371634995668E+03   -0.58736E+02   -0.55514E+02 26880   0.228E+02
DAV:   6    -0.387219062043E+03   -0.15584E+02   -0.14936E+02 26880   0.121E+02    0.663E+01
DAV:   7    -0.258496057525E+03    0.12872E+03   -0.21493E+02 26224   0.243E+02    0.374E+01
DAV:   8    -0.259973627229E+03   -0.14776E+01   -0.53532E+01 26344   0.643E+01    0.300E+01
DAV:   9    -0.259909048821E+03    0.64578E-01   -0.10899E+01 25648   0.399E+01    0.218E+01
DAV:  10    -0.259912449465E+03   -0.34006E-02   -0.50433E+00 25184   0.243E+01    0.138E+01
DAV:  11    -0.260129182154E+03   -0.21673E+00   -0.19266E+00 25064   0.167E+01    0.635E+00
DAV:  12    -0.260164098118E+03   -0.34916E-01   -0.51252E-01 25560   0.912E+00    0.315E+00
DAV:  13    -0.260173687021E+03   -0.95889E-02   -0.89680E-02 26264   0.342E+00    0.213E+00
DAV:  14    -0.260178683430E+03   -0.49964E-02   -0.33436E-02 26736   0.204E+00    0.143E+00
DAV:  15    -0.260177287834E+03    0.13956E-02   -0.19145E-02 22976   0.286E+00    0.592E-01
DAV:  16    -0.260177571221E+03   -0.28339E-03   -0.39284E-03 25192   0.825E-01    0.361E-01
DAV:  17    -0.260177451790E+03    0.11943E-03   -0.12196E-03 26016   0.493E-01    0.125E-01
DAV:  18    -0.260177500116E+03   -0.48326E-04   -0.56688E-04 25088   0.289E-01    0.142E-01
DAV:  19    -0.260177488590E+03    0.11526E-04   -0.12106E-04 18800   0.182E-01    0.550E-02
DAV:  20    -0.260177505329E+03   -0.16738E-04   -0.18908E-05 12136   0.909E-02    0.658E-02
DAV:  21    -0.260177499357E+03    0.59712E-05   -0.17279E-05 10584   0.106E-01
   1 F= -.26017750E+03 E0= -.26017750E+03  d E =-.218323E-22  mag=    20.0002

FeCuO2, as DFT relaxed it:
R-3m; a 3.005, b 3.005, c 17.213, α 90.0, β 90.0, γ 120.0
Fe 3b 0.667 0.333 0.833
Cu 3a 0.000 0.000 0.000
O 6c 0.000 0.000 0.894
Fe has 6 O at 2.03 Å; Cu has 2 O at 1.82 Å.

The relaxation of FeCuO2 on the coarser k-mesh, printed by the script:
step  energy/eV  volume/Å³  force/(eV/Å)  pressure/GPa  cycles
   1   -41.8614     40.436        2.3815        23.642      23
   2  -42.19845     42.838        1.0222         8.502      15
   3  -42.27624     44.374        0.1566         1.833      13
   4  -42.27994     44.871         0.004          0.04      13

VASP's OSZICAR for FeCuO2, on the final 9×9×4 k-mesh:
       N       E                     dE             d eps       ncg     rms          rms(c)
DAV:   1     0.541746060980E+03    0.54175E+03   -0.23163E+04 22880   0.264E+03
DAV:   2    -0.532349021126E+01   -0.54707E+03   -0.50116E+03 21924   0.852E+02
DAV:   3    -0.620905295762E+02   -0.56767E+02   -0.55605E+02 24912   0.278E+02
DAV:   4    -0.648567259566E+02   -0.27662E+01   -0.27610E+01 24048   0.487E+01
DAV:   5    -0.649962667402E+02   -0.13954E+00   -0.13950E+00 22108   0.108E+01
DAV:   6    -0.650101438737E+02   -0.13877E-01   -0.13876E-01 22776   0.364E+00    0.269E+01
DAV:   7    -0.426090481825E+02    0.22401E+02   -0.51649E+01 20600   0.188E+02    0.131E+01
DAV:   8    -0.425119768375E+02    0.97071E-01   -0.51656E+00 25864   0.327E+01    0.145E+01
DAV:   9    -0.422728713135E+02    0.23911E+00   -0.64193E-01 25788   0.288E+01    0.108E+01
DAV:  10    -0.422619249248E+02    0.10946E-01   -0.46828E-01 26000   0.184E+01    0.654E+00
DAV:  11    -0.422927951187E+02   -0.30870E-01   -0.63169E-01 20440   0.365E+01    0.234E+00
DAV:  12    -0.422839620379E+02    0.88331E-02   -0.51670E-02 23360   0.924E+00    0.127E+00
DAV:  13    -0.422799563885E+02    0.40056E-02   -0.28681E-02 23944   0.886E+00    0.501E-01
DAV:  14    -0.422802958015E+02   -0.33941E-03   -0.58516E-03 24896   0.149E+00    0.354E-01
DAV:  15    -0.422802442412E+02    0.51560E-04   -0.87612E-04 22456   0.749E-01    0.152E-01
DAV:  16    -0.422801820671E+02    0.62174E-04   -0.17054E-04 24684   0.234E-01    0.945E-02
DAV:  17    -0.422801470893E+02    0.34978E-04   -0.31198E-05 25192   0.934E-02    0.383E-02
DAV:  18    -0.422801506127E+02   -0.35234E-05   -0.79556E-06 17376   0.866E-02    0.315E-02
DAV:  19    -0.422801444327E+02    0.61800E-05   -0.93248E-07 11376   0.289E-02    0.728E-03
DAV:  20    -0.422801472157E+02   -0.27830E-05   -0.52552E-07  9140   0.177E-02    0.105E-02
DAV:  21    -0.422801458547E+02    0.13610E-05   -0.28558E-07  9160   0.127E-02    0.310E-03
DAV:  22    -0.422801455871E+02    0.26755E-06   -0.19325E-07  9220   0.137E-02
   1 F= -.42280146E+02 E0= -.42280146E+02  d E =-.217385E-15  mag=     5.0000

CuO, as DFT relaxed it:
Cccm; a 4.045, b 4.083, c 5.155, α 90.0, β 90.0, γ 90.0
Cu 4f 0.250 0.250 0.500
O 4b 0.000 0.500 0.250
Cu has 4 O at 1.93 Å.

The relaxation of CuO on the coarser k-mesh, printed by the script:
step  energy/eV  volume/Å³  force/(eV/Å)  pressure/GPa  cycles
   1  -35.72507     42.708        0.0032        -0.811      20
   2  -35.72761     42.597        0.0121        -0.103      15
   3  -35.72791     42.566        0.0036         0.072      13

VASP's OSZICAR for CuO, on the final 12×12×7 k-mesh:
       N       E                     dE             d eps       ncg     rms          rms(c)
DAV:   1     0.422737762464E+03    0.42274E+03   -0.19481E+04 33240   0.151E+03
DAV:   2    -0.109188368757E+02   -0.43366E+03   -0.38674E+03 36770   0.560E+02
DAV:   3    -0.508104303512E+02   -0.39892E+02   -0.38203E+02 43200   0.194E+02
DAV:   4    -0.520172011249E+02   -0.12068E+01   -0.12021E+01 43554   0.427E+01
DAV:   5    -0.520641734541E+02   -0.46972E-01   -0.46965E-01 45128   0.795E+00
DAV:   6    -0.520655726426E+02   -0.13992E-02   -0.13992E-02 45998   0.114E+00    0.223E+01
DAV:   7    -0.359805059313E+02    0.16085E+02   -0.17388E+01 43096   0.758E+01    0.254E+01
DAV:   8    -0.358633722424E+02    0.11713E+00   -0.20263E+00 48896   0.146E+01    0.187E+01
DAV:   9    -0.357281807676E+02    0.13519E+00   -0.65924E-01 47920   0.111E+01    0.813E+00
DAV:  10    -0.357614099653E+02   -0.33229E-01   -0.23892E-01 58122   0.746E+00    0.238E+00
DAV:  11    -0.357389426595E+02    0.22467E-01   -0.41312E-02 48594   0.328E+00    0.125E+00
DAV:  12    -0.357272538447E+02    0.11689E-01   -0.33528E-02 59378   0.311E+00    0.409E-01
DAV:  13    -0.357279511378E+02   -0.69729E-03   -0.56563E-03 38356   0.891E-01    0.232E-01
DAV:  14    -0.357281823913E+02   -0.23125E-03   -0.35498E-04 53978   0.405E-01    0.112E-01
DAV:  15    -0.357282757056E+02   -0.93314E-04   -0.18560E-04 44656   0.129E-01    0.596E-02
DAV:  16    -0.357282919475E+02   -0.16242E-04   -0.35141E-05 43880   0.178E-01    0.185E-02
DAV:  17    -0.357282958138E+02   -0.38662E-05   -0.56243E-06 38424   0.482E-02    0.666E-03
DAV:  18    -0.357282968756E+02   -0.10618E-05   -0.16322E-06 23602   0.156E-02
   1 F= -.35728297E+02 E0= -.35726677E+02  d E =-.323939E-02  mag=     1.8758

NaCuO, as DFT relaxed it:
I4/mmm; a 8.696, b 8.696, c 4.625, α 90.0, β 90.0, γ 90.0
Na 8i 0.173 0.500 0.500
Cu 8h 0.650 0.650 0.000
O 8j 0.204 0.500 0.000
Na has 4 O at 2.33 Å; Cu has 2 O at 1.82 Å.

The relaxation of NaCuO on the coarser k-mesh, printed by the script:
step  energy/eV  volume/Å³  force/(eV/Å)  pressure/GPa  cycles
   1   -91.7294      178.8        0.0735        -0.892      12
   2   -91.7438    175.247        0.0729         0.171      13
   3  -91.74559    174.871        0.0039          0.07      14

VASP's OSZICAR for NaCuO, on the final 6×4×4 k-mesh:
       N       E                     dE             d eps       ncg     rms          rms(c)
DAV:   1    -0.919871138750E+02   -0.91987E+02   -0.28734E+00  4324   0.187E+01    0.735E+00
DAV:   2    -0.918976990502E+02    0.89415E-01   -0.26742E+00  4352   0.236E+01    0.428E+00
DAV:   3    -0.917460520310E+02    0.15165E+00   -0.52599E-01  4920   0.118E+01    0.725E-01
DAV:   4    -0.917470508021E+02   -0.99877E-03   -0.35656E-02  5312   0.180E+00    0.344E-01
DAV:   5    -0.917467672603E+02    0.28354E-03   -0.78198E-03  6064   0.756E-01    0.129E-01
DAV:   6    -0.917463653663E+02    0.40189E-03   -0.43397E-04  6400   0.226E-01    0.730E-02
DAV:   7    -0.917462651600E+02    0.10021E-03   -0.17698E-04  6516   0.966E-02    0.313E-02
DAV:   8    -0.917461901007E+02    0.75059E-04   -0.19944E-05  4544   0.597E-02    0.852E-03
DAV:   9    -0.917461734086E+02    0.16692E-04   -0.29501E-06  2564   0.281E-02    0.176E-03
DAV:  10    -0.917461673546E+02    0.60540E-05   -0.18265E-06  2408   0.928E-03    0.152E-03
DAV:  11    -0.917461644421E+02    0.29126E-05   -0.37391E-07  2396   0.601E-03
   1 F= -.91746164E+02 E0= -.91746164E+02  d E =-.107640E-15

Cu2O, as DFT relaxed it:
Pn-3m (origin choice 1); a 4.235, b 4.235, c 4.235, α 90.0, β 90.0, γ 90.0
Cu 4c 0.250 0.250 0.750
O 2a 0.500 0.500 0.500
Cu has 2 O at 1.83 Å.

The relaxation of Cu2O on the coarser k-mesh, printed by the script:
step  energy/eV  volume/Å³  force/(eV/Å)  pressure/GPa  cycles
   1  -56.64643      76.29             0        -0.741      10
   2  -56.64732     75.835             0         0.215      14
   3  -56.64708     75.937             0         -0.15      14

VASP's OSZICAR for Cu2O, on the final 6×6×6 k-mesh:
       N       E                     dE             d eps       ncg     rms          rms(c)
DAV:   1    -0.567648506035E+02   -0.56765E+02   -0.11329E+00  2112   0.102E+01    0.436E+00
DAV:   2    -0.566947140203E+02    0.70137E-01   -0.99905E-01  2544   0.120E+01    0.218E+00
DAV:   3    -0.566586656541E+02    0.36048E-01   -0.18440E-01  2448   0.639E+00    0.559E-01
DAV:   4    -0.566584491511E+02    0.21650E-03   -0.94149E-03  2768   0.111E+00    0.275E-01
DAV:   5    -0.566588590171E+02   -0.40987E-03   -0.18225E-03  2912   0.482E-01    0.116E-01
DAV:   6    -0.566586872620E+02    0.17176E-03   -0.25945E-04  3056   0.204E-01    0.390E-02
DAV:   7    -0.566586913395E+02   -0.40775E-05   -0.12504E-04  3216   0.101E-01    0.256E-02
DAV:   8    -0.566586851683E+02    0.61711E-05   -0.14138E-05  2944   0.515E-02    0.606E-03
DAV:   9    -0.566586845460E+02    0.62229E-06   -0.24616E-06  2048   0.101E-02
   1 F= -.56658685E+02 E0= -.56658685E+02  d E =-.101000E-28

The lowest states of the two searches for NaFe2CuO4, in the potential:
group  atoms  Å³/atom  meV/atom
P-3m1     16    10.82       0.0
P-3m1     16    10.82       0.0
P-3m1      8    10.82       0.2
P-3m1      8    10.82       0.2
P3m1      16    10.84       3.8
Cm        32    10.84       3.9
P3m1      16    10.84       4.0
P3m1      16    10.84       4.0
P3m1      24    10.85       5.2
R3m       24    10.86       7.6
P-3m1     16    10.86       7.6
P-6m2      8    10.86       7.8

The lowest of them:
P-3m1; a 3.011, b 3.011, c 22.062, α 90.0, β 90.0, γ 120.0
Na 2d 0.333 0.667 0.380
Fe 1a 0.000 0.000 0.000
Fe 2d 0.667 0.333 0.259
Fe 1b 0.000 0.000 0.500
Cu 2d 0.667 0.333 0.871
O 2d 0.667 0.333 0.954
O 2d 0.333 0.667 0.213
O 2d 0.667 0.333 0.451
O 2c 0.000 0.000 0.692
Na has 6 O at 2.35 Å; Fe has 6 O at 2.02–2.04 Å; Cu has 2 O at 1.83 Å.

The lowest states of the two searches for NaFe2Cu2O4, in the potential:
group  atoms  Å³/atom  meV/atom
Cm        54    10.96       0.0
P1        54    11.07       0.3
P1        54    11.07       0.4
Cm        54    11.07       2.5
Cm        54    11.07       2.6
P1        54    10.97       2.6
Cm        18    10.95       9.9
Cm        18    10.95      10.5
R3m       18    10.96      10.9
Cm        18    10.96      13.0
P3m1      18    10.96      13.2
R3m       18    10.96      13.5

The lowest of them:
Cm; a 5.169, b 8.938, c 25.678, α 90.0, β 93.6, γ 90.0
Na 4b 0.577 0.666 0.722
Na 4b 0.345 0.833 0.514
Na 2a 0.577 0.000 0.722
Na 2a 0.845 0.000 0.514
Fe 4b 0.711 0.833 0.618
Fe 4b 0.445 0.836 0.826
Fe 4b 0.578 0.834 0.186
Fe 4b 0.479 0.667 0.409
Fe 2a 0.479 0.000 0.409
Fe 2a 0.211 0.000 0.618
Fe 2a 0.938 0.000 0.827
Fe 2a 0.072 0.000 0.185
Cu 4b 0.228 0.837 0.090
Cu 2a 0.236 0.000 0.012
Cu 4b 0.277 0.167 0.297
Cu 4b 0.486 0.762 0.013
Cu 4b 0.198 0.172 0.937
Cu 2a 0.777 0.000 0.297
Cu 2a 0.615 0.000 0.951
Cu 2a 0.779 0.000 0.043
O 4b 0.399 0.670 0.143
O 4b 0.621 0.667 0.865
O 4b 0.391 0.833 0.660
O 4b 0.762 0.834 0.784
O 4b 0.531 0.667 0.575
O 4b 0.659 0.833 0.451
O 4b 0.255 0.166 0.225
O 4b 0.300 0.167 0.369
O 2a 0.389 0.000 0.143
O 2a 0.622 0.000 0.869
O 2a 0.531 0.000 0.575
O 2a 0.755 0.000 0.225
O 2a 0.800 0.000 0.369
O 2a 0.891 0.000 0.660
O 2a 0.264 0.000 0.784
O 2a 0.159 0.000 0.451
Na has 6 O at 2.33–2.35 Å; Fe has 6 O at 1.99–2.08 Å; Cu has 0 to 3 O at 1.83–3.37 Å; Cu–Cu contacts of 2.42–2.49 Å.
Such a cell may have separated into a metal and a compound, so its energy needn't be one phase's.

The lowest states of the two searches for Na3Fe4Cu4O8, in the potential:
group  atoms  Å³/atom  meV/atom
P1        38    11.29       0.0
C2/m      38    11.12       8.7
Cm        38    11.13      10.7
P1        38    11.09      12.6
Cm        38    11.03      13.6
P1        38    11.11      14.9
Pm        38    11.78      40.0
P1        38    11.65      41.0
Pm        38    11.74      43.3
Pm        38    11.75      45.2
P1        38    12.01      45.9
P1        38    11.71      46.0

The lowest of them:
P1; a 2.969, b 5.563, c 26.975, α 92.5, β 92.2, γ 105.1
Na 0.419 0.056 0.726
Na 0.015 0.177 0.824
Na 0.832 0.954 0.624
Na 0.532 0.896 0.277
Na 0.119 0.998 0.378
Na 0.936 0.775 0.178
Fe 0.129 0.507 0.680
Fe 0.551 0.417 0.588
Fe 0.310 0.740 0.869
Fe 0.714 0.612 0.774
Fe 0.237 0.341 0.228
Fe 0.641 0.212 0.133
Fe 0.400 0.536 0.415
Fe 0.822 0.446 0.322
Cu 0.975 0.476 0.501
Cu 0.995 0.043 0.959
Cu 0.976 0.976 0.501
Cu 0.309 0.655 0.986
Cu 0.649 0.313 0.016
Cu 0.296 0.567 0.079
Cu 0.964 0.928 0.042
Cu 0.661 0.399 0.924
O 0.921 0.952 0.890
O 0.090 0.378 0.750
O 0.335 0.841 0.798
O 0.502 0.268 0.652
O 0.169 0.639 0.609
O 0.960 0.233 0.547
O 0.750 0.734 0.704
O 0.679 0.489 0.850
O 0.991 0.720 0.455
O 0.202 0.218 0.298
O 0.449 0.685 0.350
O 0.616 0.112 0.204
O 0.272 0.465 0.152
O 0.029 0.999 0.113
O 0.861 0.575 0.252
O 0.782 0.313 0.393
Na has 6 O at 2.20–2.63 Å; Fe has 5 or 6 O at 1.94–2.18 Å; Cu has 0 to 2 O at 1.86–2.08 Å; Cu–Cu contacts of 2.36 Å.
Such a cell may have separated into a metal and a compound, so its energy needn't be one phase's.

The lowest states of the two searches for Na2FeCuO3, in the potential:
group  atoms  Å³/atom  meV/atom
Fmm2      14    15.36       0.0
Cm        14    13.36       9.2
Cc        14    14.86      15.3
P-1       28    14.89      17.6
P-1       28    14.90      17.6
C2221     14    14.46      21.2
C2221     14    14.46      21.2
Cc        14    14.07      23.6
Cc        14    13.91      24.8
P1        28    13.78      26.9
P1        28    13.72      28.1
Cm        14    13.66      28.3

The lowest of them:
Fmm2; a 11.678, b 15.098, c 4.880, α 90.0, β 90.0, γ 90.0
Na 16e 0.334 0.133 0.992
Fe 8c 0.000 0.180 0.954
Cu 8d 0.369 0.000 0.509
O 8c 0.000 0.203 0.576
O 16e 0.361 0.120 0.513
Na has 4 O at 2.24–2.57 Å; Fe has 4 O at 1.87–1.89 Å; Cu has 2 O at 1.81 Å.

The lowest states of the two searches for NaFeCu2O3, in the potential:
group  atoms  Å³/atom  meV/atom
P21/c     28    13.24       0.0
P21/c     28    13.27       1.1
P-1       14    12.63       4.2
P21       14    13.24       6.7
P21       14    13.24       6.7
P21/c     28    13.19       9.0
Cc        14    13.30       9.7
Cc        14    13.31       9.7
P21/m     14    12.78       9.9
P21       14    12.84      10.5
Pmn21     28    12.49      15.8
P1        28    13.46      18.7

The lowest of them:
P21/c; a 6.755, b 5.503, c 11.852, α 90.0, β 122.7, γ 90.0
Na 4e 0.145 0.288 0.306
Fe 4e 0.499 0.805 0.328
Cu 4e 0.651 0.256 0.993
Cu 2c 0.000 0.500 0.000
Cu 2a 0.000 0.000 0.000
O 4e 0.195 0.248 0.016
O 4e 0.245 0.697 0.331
O 4e 0.515 0.846 0.688
Na has 4 O at 2.28–2.38 Å; Fe has 4 O at 1.84–1.93 Å; Cu has 2 O at 1.83–1.87 Å.

The lowest states of the two searches for NaFeCuO3, in the potential:
group  atoms  Å³/atom  meV/atom
P-1       12    10.13       0.0
P-1       12    10.13       0.0
C2/m      12    10.12       0.8
C2/m      12    10.12       0.8
P-1       12    10.09       0.9
P-1       12    10.08       0.9
P-1       24    10.15       1.9
P-1       24    10.17       6.0
P1        24    10.22       8.6
P21/m     12    10.39       9.2
P21/m     12    10.39       9.2
C2/c      24    10.05      12.6

The lowest of them:
P-1; a 2.960, b 5.290, c 8.234, α 78.3, β 80.1, γ 76.2
Na 2i 0.831 0.996 0.837
Fe 2i 0.155 0.506 0.667
Cu 1f 0.500 0.000 0.500
Cu 1e 0.500 0.500 0.000
O 2i 0.527 0.753 0.705
O 2i 0.870 0.682 0.099
O 2i 0.219 0.715 0.418
Na has 6 O at 2.26–2.44 Å; Fe has 6 O at 1.98–2.12 Å; Cu has 4 O at 1.92–2.15 Å.
